# The study of a defect in HSE06 for S39: CsPoF3

Its other runs
| Program | Run | Functional | Cutoff or basis | Atoms | k-mesh | Charge | Energy (eV) | Levels round the gap (eV) |
| --- | --- | --- | --- | --- | --- | --- | --- | --- |
| VASP | supercell | pbesol | 300 eV | 80 | one point |  | −342.98263 | 1.913 2.183 2.726 3.600 |
| VASP | supercell | pbesol | 300 eV | 79 | one point | -1 | −337.05065 | 1.852 2.148 2.612 3.498 |
| VASP | supercell | pbesol | 300 eV | 79 | one point | -1 | −336.84197 | 1.754 2.023 2.566 3.444 |
| VASP | supercell | pbesol | 300 eV | 79 | one point | -1 | −336.73853 | 1.706 1.977 2.544 3.429 |
| VASP | supercell | pbesol | 300 eV | 79 | one point | -1 | −336.69609 | 2.038 2.445 3.583 3.682; 1.817 1.911 2.216 2.642 |
| VASP | supercell | pbesol | 300 eV | 79 | one point | +1 | −341.05235 | 1.438 1.522 1.856 2.398 |
| VASP | supercell | pbesol | 300 eV | 79 | one point | +1 | −341.05165 | 1.440 1.527 1.860 2.395 |
| VASP | supercell | pbesol | 300 eV | 79 | one point | +1 | −340.87538 | 1.380 1.704 2.380 3.433; 0.674 1.591 1.679 2.012 |
| VASP | supercell | pbesol | 300 eV | 79 | one point |  | −339.15366 | 1.599 1.903 2.461 3.438; 1.665 1.741 2.053 2.491 |
| VASP | supercell | pbesol | 300 eV | 79 | one point |  | −339.15302 | 1.609 1.910 2.472 3.444; 1.672 1.751 2.059 2.502 |
| VASP | supercell | r2scan+rvv10 | 420 eV | 80 | one point |  | −1666.33015 | 1.649 1.940 2.716 3.626 |
| VASP | supercell | r2scan+rvv10 | 420 eV | 79 | one point | -1 | −1636.36465 | 1.571 1.886 2.588 3.511 |
| VASP | supercell | r2scan+rvv10 | 420 eV | 79 | one point | +1 | −1639.70853 | 1.022 1.313 2.294 3.392; 0.392 1.343 1.486 1.826 |
| VASP | supercell | r2scan+rvv10 | 420 eV | 79 | one point |  | −1638.22183 | 1.274 1.590 2.431 3.443; 1.419 1.506 1.838 2.473 |
